# A shear to the peak of the stress for S1: Ca2Sn5I2O6

Its self-consistent runs, the preliminary ones and those for corrections included. Energies and band edges depend on the cutoff and k-points, and different programs and functionals share no zero. A gap that is reported also takes in k-points off these meshes
| Program | Functional | Cutoff (eV) | Cell | Å³/atom | k-points | Energy (eV) | Band edges on its mesh (eV) | Pressure (GPa) | Largest force (eV/Å) |
| --- | --- | --- | --- | --- | --- | --- | --- | --- | --- |
| Our DFT code | r2scan+rvv10 | 500 | Ca4Sn10O12I4 | 23.397 | 10 | −104594.60013 | 6.1295 8.0680 | 0.000 | 0.0010 |
| Our DFT code | r2scan+rvv10 | 500 | Ca4Sn10O12I4 | 23.397 | 31 | −104594.60090 | 6.1194 8.0681 | −0.001 | 0.0025 |
| Our DFT code | r2scan+rvv10 | 500 | Ca4Sn10O12I4 | 23.397 | 19 | −104594.59898 | 6.1090 8.0595 | −0.003 | 0.0008 |
| Our DFT code | r2scan+rvv10 | 500 | Ca4Sn10O12I4 | 23.631 | 19 | −104594.58732 | 6.0104 7.9878 | −0.217 | 0.0009 |
| Our DFT code | r2scan+rvv10 | 500 | Ca4Sn10O12I4 | 23.631 | 19 | −104594.58293 | 5.9754 7.9659 | −0.313 | 0.0011 |
| Our DFT code | r2scan+rvv10 | 500 | Ca4Sn10O12I4 | 23.631 | 19 | −104594.59573 | 6.0009 7.9626 | −0.086 | 0.0004 |
| Our DFT code | r2scan+rvv10 | 500 | Ca4Sn10O12I4 | 23.397 | 19 | −104594.59499 | 6.1185 8.0671 | −0.003 | 0.0021 |
| Our DFT code | r2scan+rvv10 | 500 | Ca4Sn10O12I4 | 23.397 | 19 | −104594.59612 | 6.1199 8.0683 | 0.001 | 0.0019 |
| Our DFT code | r2scan+rvv10 | 500 | Ca4Sn10O12I4 | 23.409 | 19 | −104594.59918 | 6.1020 8.0522 | 0.001 | 0.0016 |
| Our DFT code | r2scan+rvv10 | 500 | Ca4Sn10O12I4 | 23.444 | 19 | −104594.57837 | 6.0742 8.0043 | 0.006 | 0.0014 |
| Our DFT code | r2scan+rvv10 | 500 | Ca4Sn10O12I4 | 23.450 | 19 | −104594.57842 | 6.0717 8.0003 | −0.000 | 0.0015 |
| Our DFT code | r2scan+rvv10 | 500 | Ca4Sn10O12I4 | 23.504 | 19 | −104594.52613 | 6.0588 7.9441 | 0.049 | 0.0011 |
| Our DFT code | r2scan+rvv10 | 500 | Ca4Sn10O12I4 | 23.563 | 19 | −104594.52759 | 6.0228 7.9211 | 0.022 | 0.0008 |
| Our DFT code | r2scan+rvv10 | 500 | Ca4Sn10O12I4 | 23.622 | 19 | −104594.52814 | 5.9991 7.9001 | 0.000 | 0.0022 |
| Our DFT code | r2scan+rvv10 | 500 | Ca4Sn10O12I4 | 23.795 | 19 | −104594.48789 | 5.9397 7.8557 | 0.092 | 0.0015 |
| Our DFT code | r2scan+rvv10 | 500 | Ca4Sn10O12I4 | 24.068 | 19 | −104594.50074 | 5.8025 7.8063 | −0.131 | 0.0013 |
| Our DFT code | r2scan+rvv10 | 500 | Ca4Sn10O12I4 | 23.911 | 19 | −104594.50293 | 5.8810 7.8602 | 0.009 | 0.0023 |
| Our DFT code | r2scan+rvv10 | 500 | Ca4Sn10O12I4 | 23.929 | 19 | −104594.50298 | 5.8726 7.8528 | 0.000 | 0.0025 |
| Our DFT code | r2scan+rvv10 | 500 | Ca4Sn10O12I4 | 23.536 | 19 | −104594.55486 | 6.0312 7.9451 | −0.018 | 0.0015 |
| Our DFT code | r2scan+rvv10 | 500 | Ca4Sn10O12I4 | 23.515 | 19 | −104594.55498 | 6.0442 7.9541 | −0.006 | 0.0012 |
| Our DFT code | r2scan+rvv10 | 500 | Ca4Sn10O12I4 | 23.502 | 19 | −104594.55496 | 6.0523 7.9592 | −0.000 | 0.0006 |
| Our DFT code | r2scan+rvv10 | 500 | Ca4Sn10O12I4 | 23.709 | 19 | −104594.50413 | 5.9717 7.8693 | 0.044 | 0.0019 |
| Our DFT code | r2scan+rvv10 | 500 | Ca4Sn10O12I4 | 23.843 | 19 | −104594.50848 | 5.9089 7.8414 | −0.017 | 0.0010 |
| Our DFT code | r2scan+rvv10 | 500 | Ca4Sn10O12I4 | 23.844 | 19 | −104594.50884 | 5.9100 7.8488 | −0.003 | 0.0007 |
| Our DFT code | r2scan+rvv10 | 500 | Ca4Sn10O12I4 | 23.844 | 19 | −104594.50883 | 5.9100 7.8484 | 0.002 | 0.0010 |
| Our DFT code | r2scan+rvv10 | 500 | Ca4Sn10O12I4 | 23.562 | 19 | −104594.54160 | 6.0196 7.9280 | −0.006 | 0.0007 |
| Our DFT code | r2scan+rvv10 | 500 | Ca4Sn10O12I4 | 23.549 | 19 | −104594.54160 | 6.0278 7.9328 | −0.000 | 0.0012 |
| Our DFT code | r2scan+rvv10 | 500 | Ca4Sn10O12I4 | 23.683 | 19 | −104594.51573 | 5.9784 7.8769 | 0.012 | 0.0011 |
| Our DFT code | r2scan+rvv10 | 500 | Ca4Sn10O12I4 | 23.725 | 19 | −104594.51637 | 5.9615 7.8660 | 0.000 | 0.0004 |
| Our DFT code | r2scan+rvv10 | 500 | Ca4Sn10O12I4 | 23.736 | 19 | −104594.51643 | 5.9566 7.8632 | −0.003 | 0.0023 |
